# HSE06 under pressure for F2-1: Be6Si2SeCl24

Its self-consistent runs, the preliminary ones and those for corrections included. Energies and band edges depend on the cutoff and k-points, and different programs and functionals share no zero. A gap that is reported also takes in k-points off these meshes
| Program | Functional | Cutoff (eV) | Cell | Å³/atom | k-points | Energy (eV) | Band edges on its mesh (eV) | Pressure (GPa) | Largest force (eV/Å) |
| --- | --- | --- | --- | --- | --- | --- | --- | --- | --- |
| Our DFT code | r2scan+rvv10 | 500 | Be6Si2Se1Cl24 | 24.180 | 36 | −33347.92634 | 1.0390 3.9208 | −0.013 | 0.0010 |
| Our DFT code | r2scan+rvv10 | 500 | Be6Si2Se1Cl24 | 24.423 | 36 | −33347.92101 | 0.9501 3.8288 | −0.119 | 0.0012 |
| Our DFT code | r2scan+rvv10 | 500 | Be6Si2Se1Cl24 | 24.423 | 36 | −33347.92262 | 0.9455 3.8254 | −0.101 | 0.0016 |
| Our DFT code | r2scan+rvv10 | 500 | Be6Si2Se1Cl24 | 24.423 | 36 | −33347.91569 | 0.9458 3.8280 | −0.177 | 0.0024 |
| Our DFT code | r2scan+rvv10 | 500 | Be6Si2Se1Cl24 | 24.180 | 36 | −33347.92218 | 1.0459 3.9161 | −0.033 | 0.0016 |
| Our DFT code | r2scan+rvv10 | 500 | Be6Si2Se1Cl24 | 24.180 | 36 | −33347.91964 | 1.0327 3.9187 | −0.059 | 0.0020 |
| Our DFT code | r2scan+rvv10 | 500 | Be6Si2Se1Cl24 | 24.180 | 36 | −33347.92293 | 1.0435 3.9277 | −0.026 | 0.0022 |
| Our DFT code | r2scan+rvv10 | 500 | Be6Si2Se1Cl24 | 23.701 | 36 | −33347.91547 | 1.2254 4.1113 | 0.215 | 0.0002 |
| Our DFT code | r2scan+rvv10 | 500 | Be6Si2Se1Cl24 | 24.668 | 36 | −33347.91610 | 0.8573 3.7351 | −0.207 | 0.0004 |
| Our DFT code | r2scan+rvv10 | 500 | Be6Si2Se1Cl24 | 23.701 | 36 | −33347.91550 | 1.2257 4.1115 | 0.216 | 0.0002 |
| Our DFT code | r2scan+rvv10 | 500 | Be6Si2Se1Cl24 | 24.668 | 36 | −33347.91608 | 0.8570 3.7349 | −0.208 | 0.0004 |
| Our DFT code | hse06 | 500 | Be6Si2Se1Cl24 | 24.180 | 4 | −33263.87616 | 0.6146 4.3374 |  |  |
| Our DFT code | r2scan+rvv10 | 500 | Be6Si2Se1Cl24 | 23.701 | 10 | −33347.91550 | 1.2217 4.1115 |  |  |
| Our DFT code | r2scan+rvv10 | 500 | Be6Si2Se1Cl24 | 24.180 | 10 | −33347.92633 | 1.0353 3.9208 |  |  |
| Our DFT code | r2scan+rvv10 | 500 | Be6Si2Se1Cl24 | 24.668 | 10 | −33347.91610 | 0.8535 3.7349 |  |  |
| Our DFT code | hse06 | 500 | Be6Si2Se1Cl24 | 23.701 | 4 | −33263.72756 | 0.7963 4.5141 |  |  |
| Our DFT code | hse06 | 500 | Be6Si2Se1Cl24 | 24.180 | 4 | −33263.88179 | 0.6105 4.3246 |  |  |
| Our DFT code | hse06 | 500 | Be6Si2Se1Cl24 | 24.668 | 4 | −33264.01376 | 0.4295 4.1397 |  |  |
